# Powder patterns and thermal motion: Tb2H5Cl, polymorph S6

DFT here is VASP in r²SCAN+rVV10.

The nominal charges in Tb2H5Cl are Tb +3, H -1 and Cl -1.

Conventional cell of polymorph S6 at 300 K, from DFT's static cell and the learned potential's expansion by zero-point and thermal motion together
| Space group | a (Å) | b | c | α (°) | β | γ |
| --- | --- | --- | --- | --- | --- | --- |
| P1 | 3.727 | 3.727 | 66.000 | 88.4 | 90.0 | 60.0 |

Its highest X-ray peaks from 2θ = 3.1° to 70°, simulated for a wavelength of 1.5406 Å and lines 0.12° wide, each given by the reflection that adds the most at its top, and how far the learned potential's own cell would shift that
| h k l | d (Å) | 2θ (°) | Peak's height (highest = 100) | Shift in 2θ (°) |
| --- | --- | --- | --- | --- |
| 0 0 4 | 16.491 | 5.35 | 70 | 0.02 |
| 0 0 20 | 3.298 | 27.01 | 65 | 0.09 |
| 0 1 1 | 3.227 | 27.62 | 68 | 0.11 |
| 0 1 9 | 2.989 | 29.87 | 69 | 0.11 |
| 0 1 −11 | 2.804 | 31.90 | 100 | 0.13 |
| −1 1 1 | 1.864 | 48.83 | 61 | 0.20 |

Mean square displacements in S6 at 300 K, in the learned potential (Å²)
| H | Cl | Tb |
| --- | --- | --- |
| 0.0253 | 0.0098 | 0.0053 |

Limits and warnings
Texture, absorption, anomalous scattering and diffuse scattering are left out.
With the force constants interpolated between the supercell's own wave vectors, S6 has imaginary modes down to 6.95i THz, which are left out of any sum that meets them. At q = (1/3, −1/3, 0) in the conventional cell's reciprocal axes, interpolation gives 6.95i THz, and a supercell that holds that wave vector gives 6.91i THz. So the structure may distort when cold, and values that hang on the lowest modes are unsure.
For Tb in S6 42% of the rms force isn't harmonic at 100 K, so that element's motion is rough from there.
No separate long-range electric term is added to the phonons, so the splitting of longitudinal from transverse optical modes is missing at Γ and rough near it.
Ordinary hydrogen gives neutrons a large incoherent background, and the deuteride's strengths would differ.
